# A swap for F1-1: Zn3Ga8Co

Its self-consistent runs, the preliminary ones and those for corrections included. Energies and band edges depend on the cutoff and k-points, and different programs and functionals share no zero
| Program | Functional | Cutoff (eV) | Cell | Å³/atom | k-points | Energy (eV) | Pressure (GPa) | Largest force (eV/Å) |
| --- | --- | --- | --- | --- | --- | --- | --- | --- |
| Our DFT code | r2scan+rvv10 | 500 | Co1Zn3Ga8 | 15.777 | 12 | −45417.47235 | −0.017 | 0.0802 |
| Our DFT code | r2scan+rvv10 | 500 | Co1Zn3Ga8 | 15.728 | 27 | −45417.56017 | −0.004 | 0.0006 |
| Our DFT code | r2scan+rvv10 | 500 | Co1Zn3Ga8 | 15.728 | 59 | −45417.54694 | 0.011 | 0.0216 |
| Our DFT code | r2scan+rvv10 | 500 | Co1Zn3Ga8 | 15.741 | 59 | −45417.54830 | 0.009 | 0.0091 |
| Our DFT code | r2scan+rvv10 | 500 | Co5Zn15Ga40 | 15.741 | 14 | −227087.81036 | 0.093 | 0.0074 |
| Our DFT code | r2scan+rvv10 (spin) | 500 | Co5Zn15Ga40 | 15.741 | 14 | −227087.81036 | 0.093 | 0.0074 |
| Our DFT code | r2scan+rvv10 | 500 | Co5Zn15Ga40 | 15.741 | 14 | −227087.78241 | 0.107 | 0.0086 |
| Our DFT code | r2scan+rvv10 (spin) | 500 | Co5Zn15Ga40 | 15.741 | 14 | −227087.78241 | 0.107 | 0.0086 |
| Our DFT code | r2scan+rvv10 | 500 | Co5Zn15Ga40 | 15.741 | 14 | −227087.77499 | 0.215 | 0.0059 |
| Our DFT code | r2scan+rvv10 (spin) | 500 | Co5Zn15Ga40 | 15.741 | 14 | −227087.77499 | 0.215 | 0.0059 |
| Our DFT code | r2scan+rvv10 | 500 | Co1Zn3Ga8 | 15.741 | 130 | −45417.54261 | 0.009 | 0.0249 |
| Our DFT code | r2scan+rvv10 | 500 | Co1Zn3Ga8 | 15.741 | 30 | −45417.51531 |  |  |
| Our DFT code | r2scan+rvv10 | 500 | Co1Zn3Ga8 | 15.741 | 24 | −45417.60579 | −0.003 | 0.0653 |
| Our DFT code | r2scan+rvv10 | 500 | Co5Zn15Ga40 | 15.741 | 91 | −227087.50273 | 0.107 | 0.0774 |
| Our DFT code | r2scan+rvv10 | 500 | Co5Zn15Ga40 | 15.741 | 91 | −227087.47794 | 0.121 | 0.0742 |
| Our DFT code | r2scan+rvv10 | 500 | Co5Zn15Ga40 | 15.741 | 91 | −227087.45726 | 0.230 | 0.0740 |
| Our DFT code | r2scan+rvv10 | 500 | Co5Zn15Ga40 | 15.741 | 14 | −227088.04324 | 0.017 | 0.0106 |
